# A search for the easiest hydrolysis for S1: HgXe2F6

Its self-consistent runs, the preliminary ones and those for corrections included. Energies and band edges depend on the cutoff and k-points, and different programs and functionals share no zero
| Program | Functional | Cutoff (eV) | Cell | Å³/atom | k-points | Energy (eV) | Pressure (GPa) | Largest force (eV/Å) |
| --- | --- | --- | --- | --- | --- | --- | --- | --- |
| VASP | r2scan+rvv10 (spin) | 500 | Hg4F8 | 13.007 | 12 | −237.03781 |  | 0.0681 |
| VASP | r2scan+rvv10 | 600 | Hg4F8 | 12.721 | 10 | −237.05006 | 0.103 | 0.0064 |
| VASP | r2scan+rvv10 | 600 | Hg4F8 | 12.721 | 36 | −237.05403 | 0.088 | 0.0061 |
| VASP | r2scan+rvv10 (spin) | 500 | Xe1F2 | 21.201 | 12 | −30.94850 |  | 0.0185 |
| VASP | r2scan+rvv10 | 600 | Xe1F2 | 20.193 | 12 | −30.93841 | 0.003 | 0.0066 |
| VASP | r2scan+rvv10 | 600 | Xe1F2 | 20.193 | 40 | −30.93854 | −0.004 | 0.0087 |
| VASP | r2scan+rvv10 (spin) | 500 | Hg1F2 | 14.206 | 10 | −59.24283 |  | 0.0000 |
| VASP | r2scan+rvv10 | 600 | Hg1F2 | 14.057 | 8 | −59.24076 | 0.031 | 0.0000 |
| VASP | r2scan+rvv10 | 600 | Hg1F2 | 14.057 | 29 | −59.24257 | −0.012 | 0.0000 |
| VASP | r2scan+rvv10 | 600 | O1H2 | 650.000 | 1 | −15.06425 | −0.002 | 0.0013 |
| VASP | r2scan+rvv10 | 600 | O1H2 | 650.000 | 1 | −15.06426 | −0.002 | 0.0012 |
| VASP | r2scan+rvv10 | 600 | F1H1 | 975.000 | 1 | −9.02222 | 0.001 | 0.0003 |
| VASP | r2scan+rvv10 | 600 | F1H1 | 975.000 | 1 | −9.02222 | 0.001 | 0.0004 |
| VASP | r2scan+rvv10 (spin) | 500 | Hg2F8H4 | 10.973 | 12 | −156.73158 |  | 0.0367 |
| VASP | r2scan+rvv10 | 600 | Hg2F8H4 | 10.721 | 8 | −156.74213 | −0.077 | 0.0087 |
| VASP | r2scan+rvv10 | 600 | Hg2F8H4 | 10.721 | 37 | −156.74285 | −0.114 | 0.0090 |
